# Charges and bonding: Tl2GaRhF6, polymorph S6

Calculated with VASP (r²SCAN+rVV10, r²SCAN and HSE06).

The nominal charges in Tl2GaRhF6 are Tl +1, Ga +1, Rh +3 and F -1.

Charges and bonding of Tl2GaRhF6 in polymorph S6
Structure: S6 (P-1), 40 atoms
Method: Bader basins of the density in r²SCAN with rVV10, by critic2

Bader charges (e) and basin volumes (Å³), as each element's mean (± is the change with lighter settings and to HSE06, and at least 0.01)
Tl: +0.85 ± 0.03, nominal charge +1, volume 27.2, sites from +0.72 to +0.89
Ga: +2.17 ± 0.02, nominal charge +1, volume 6.5, sites from +2.16 to +2.17
Rh: +0.67 ± 0.01, nominal charge +3, volume 16.8, sites from +0.60 to +0.73
F: -0.75 ± 0.01, nominal charge -1, volume 13.4, sites from -0.79 to -0.71
Nominal charges are assumed with the formula, for every polymorph alike, and need not be this structure's oxidation states

Hirshfeld charges (e), as each element's mean
Tl +0.38, Ga +0.46, Rh +0.16, F -0.23

Least density on the line between neighbours (e/Å³), as a mean, with their mean distance and the ELF there
Ga–F: 0.64 at 1.90 Å, ELF 0.17
Rh–Rh: 0.57 at 2.49 Å, ELF 0.42
Tl–Rh: 0.49 at 2.58 Å, ELF 0.34
Rh–F: 0.48 at 2.11 Å, ELF 0.08
Tl–F: 0.13 at 2.83 Å, ELF 0.05
Tl–Tl: 0.05 at 3.83 Å, ELF 0.04

Range of the smooth density's electrostatic energy at the nuclei, among each element's sites (eV; not core levels: no exchange, correlation or one-centre terms)
Tl 0.36, Ga 0.39, Rh 0.47, F 1.60

Wall time and hardware
Rough PBE steps, only to start the orbitals (for the charges), in VASP at 600 eV, 40 atoms of S6 (P-1), 8 k-points, 240 bands: 220 s on 16 CPU cores (AMD EPYC)
r²SCAN+rVV10, self-consistent (for the charges), in VASP at 600 eV, 40 atoms of S6 (P-1), 8 k-points, 240 bands: 554 s on 16 CPU cores (AMD EPYC)
r²SCAN+rVV10, ELF of converged orbitals (for the charges), in VASP at 600 eV, 40 atoms of S6 (P-1), 8 k-points, 240 bands: 13 s on 16 CPU cores (AMD EPYC)
Rough PBE steps, only to start the orbitals (for the charges' error bars), in VASP at 500 eV, 40 atoms of S6 (P-1), 4 k-points, 240 bands: 212 s on 16 CPU cores (AMD EPYC)
r²SCAN, self-consistent (for the charges' error bars), in VASP at 500 eV, 40 atoms of S6 (P-1), 4 k-points, 240 bands: 385 s on 16 CPU cores (AMD EPYC)
HSE06, self-consistent from converged r²SCAN orbitals (for the charges' error bars), in VASP at 500 eV, 40 atoms of S6 (P-1), 4 k-points, 220 bands: 4501 s on 16 CPU cores (AMD EPYC)
Bader basins in critic2, 40 atoms of S6 (P-1), grid 96×192×192: 10.7 s with 16 CPU threads (AMD EPYC)
Hirshfeld charges in critic2, 40 atoms of S6 (P-1), grid 96×192×192: 21.4 s with 16 CPU threads (AMD EPYC)
